# A swap for F1-1: K3Na7Li8Si6O3F36

Its self-consistent runs, the preliminary ones and those for corrections included. Energies and band edges depend on the cutoff and k-points, and different programs and functionals share no zero. A gap that is reported also takes in k-points off these meshes
| Program | Functional | Cutoff (eV) | Cell | Å³/atom | k-points | Energy (eV) | Band edges on its mesh (eV) | Pressure (GPa) | Largest force (eV/Å) |
| --- | --- | --- | --- | --- | --- | --- | --- | --- | --- |
| Our DFT code | r2scan+rvv10 | 500 | K3Na7Li8Si6O3F36 | 11.709 | 10 | −51448.61028 | 1.7211 8.2740 | −0.027 | 0.0622 |
| Our DFT code | r2scan+rvv10 | 500 | K3Na7Li8Si6O3F36 | 11.719 | 10 | −51448.62188 | 1.7212 8.2673 | −0.002 | 0.0097 |
| Our DFT code | r2scan+rvv10 | 500 | K3Na7Li8Si6O3F36 | 11.719 | 31 | −51448.62173 | 1.7214 8.2673 | −0.001 | 0.0097 |
| Our DFT code | r2scan+rvv10 | 500 | K6Na14Li16Si12O6F72 | 11.719 | 3 | −102897.06360 | 1.8099 8.2318 | −0.405 | 0.0147 |
| Our DFT code | r2scan+rvv10 (spin) | 500 | K6Na14Li16Si12O6F72 | 11.719 | 3 | −102897.06360 | 1.8100 8.2318 | −0.405 | 0.0147 |
| Our DFT code | r2scan+rvv10 | 500 | K6Na14Li16Si12O6F72 | 11.719 | 3 | −102896.94215 | 1.8045 8.2360 | −0.087 | 0.0091 |
| Our DFT code | r2scan+rvv10 (spin) | 500 | K6Na14Li16Si12O6F72 | 11.719 | 3 | −102896.94215 | 1.8045 8.2360 | −0.087 | 0.0092 |
| Our DFT code | r2scan+rvv10 | 500 | K6Na14Li16Si12O6F72 | 11.719 | 3 | −102896.72830 | 1.8529 8.1774 | 0.087 | 0.0049 |
| Our DFT code | r2scan+rvv10 (spin) | 500 | K6Na14Li16Si12O6F72 | 11.719 | 3 | −102896.72830 | 1.8529 8.1774 | 0.087 | 0.0048 |
| Our DFT code | r2scan+rvv10 | 500 | K3Na7Li8Si6O3F36 | 11.719 | 13 | −51448.62172 | 1.7212 8.2673 | −0.002 | 0.0097 |
| Our DFT code | r2scan+rvv10 | 500 | K3Na7Li8Si6O3F36 | 11.719 | 10 | −51448.62188 | 1.7212 8.2673 |  |  |
| Our DFT code | r2scan+rvv10 | 500 | K3Na7Li8Si6O3F36 | 11.719 | 5 | −51448.62164 | 1.7212 8.2673 | −0.002 | 0.0097 |
| Our DFT code | r2scan+rvv10 | 500 | K6Na14Li16Si12O6F72 | 11.719 | 7 | −102897.06374 | 1.8100 8.2318 | −0.404 | 0.0147 |
| Our DFT code | r2scan+rvv10 | 500 | K6Na14Li16Si12O6F72 | 11.719 | 7 | −102896.94227 | 1.8045 8.2360 | −0.086 | 0.0092 |
| Our DFT code | r2scan+rvv10 | 500 | K6Na14Li16Si12O6F72 | 11.719 | 3 | −102897.22869 | 1.7804 8.2647 | 0.012 | 0.0071 |
| Our DFT code | r2scan+rvv10 | 500 | K6Na14Li16Si12O6F72 | 11.719 | 7 | −102897.22884 | 1.7804 8.2647 | 0.012 | 0.0071 |
